# Tests for magnetic moments: K12Mg4Zn3Sn5F36

The nominal charges in K12Mg4Zn3Sn5F36 are K +1, Mg +2, Zn +2, Sn +2 and F -1.

Our DFT code, spin-polarised r²SCAN, polymorph F1 (state F1-1), seeded moments: parallel (some lines and columns)
Crystal: 60 atoms, lattice volume = 923.536 Å³
Starting moments: Σ|m| = 60 μB on 60 of 60 sites
SCF iter   1: F=-95525.386743 eV  dr2=1.49e2  M=0.000 μB ∫|m|=8.824 μB
SCF iter   2: F=-95596.284527 eV  dr2=3.58e1  M=0.000 μB ∫|m|=6.085 μB
SCF iter  10: F=-95611.550363 eV  dr2=1.31e-4  M=0.000 μB ∫|m|=0.152 μB
SCF iter  18: F=-95611.551045 eV  dr2=5.61e-10  M=0.000 μB ∫|m|=0.000 μB
SCF converged after 18 iterations
Magnetization: 0.0000 μB (253.0000 up, 253.0000 down)
Absolute magnetization: 0.0000 μB (∫|ρ↑−ρ↓|, with the PAW one-centre terms)
E sigma→0 (E₀):  -95611.551045 eV

Our DFT code, spin-polarised r²SCAN, polymorph F1 (state F1-1), seeded moments: opposed 1 (some lines and columns)
Crystal: 60 atoms, lattice volume = 923.536 Å³
Starting moments: Σ|m| = 60 μB on 60 of 60 sites
SCF iter   1: F=-95522.095144 eV  dr2=1.52e2  M=0.000 μB ∫|m|=9.720 μB
SCF iter   2: F=-95595.874387 eV  dr2=3.56e1  M=0.000 μB ∫|m|=6.824 μB
SCF iter  10: F=-95611.550121 eV  dr2=1.70e-4  M=0.000 μB ∫|m|=0.175 μB
SCF iter  19: F=-95611.551045 eV  dr2=1.07e-10  M=0.000 μB ∫|m|=0.000 μB
SCF converged after 19 iterations
Magnetization: 0.0000 μB (253.0000 up, 253.0000 down)
Absolute magnetization: 0.0001 μB (∫|ρ↑−ρ↓|, with the PAW one-centre terms)
E sigma→0 (E₀):  -95611.551045 eV

Our DFT code, spin-polarised r²SCAN, polymorph F1 (state F1-1), seeded moments: opposed 2 (some lines and columns)
Crystal: 60 atoms, lattice volume = 923.536 Å³
Starting moments: Σ|m| = 60 μB on 60 of 60 sites
SCF iter   1: F=-95522.245947 eV  dr2=1.52e2  M=0.000 μB ∫|m|=9.272 μB
SCF iter   2: F=-95595.962803 eV  dr2=3.56e1  M=0.000 μB ∫|m|=6.542 μB
SCF iter  10: F=-95611.550069 eV  dr2=1.52e-4  M=0.000 μB ∫|m|=0.181 μB
SCF iter  18: F=-95611.551045 eV  dr2=8.03e-10  M=0.000 μB ∫|m|=0.000 μB
SCF converged after 18 iterations
Magnetization: 0.0000 μB (253.0000 up, 253.0000 down)
Absolute magnetization: 0.0001 μB (∫|ρ↑−ρ↓|, with the PAW one-centre terms)
E sigma→0 (E₀):  -95611.551045 eV

Our DFT code, spin-polarised r²SCAN, polymorph F2 (state F2-1), seeded moments: parallel (some lines and columns)
Crystal: 60 atoms, lattice volume = 904.024 Å³
Starting moments: Σ|m| = 60 μB on 60 of 60 sites
SCF iter   1: F=-95516.129288 eV  dr2=1.62e2  M=0.000 μB ∫|m|=8.885 μB
SCF iter   2: F=-95595.337768 eV  dr2=3.73e1  M=0.000 μB ∫|m|=6.071 μB
SCF iter  10: F=-95611.499187 eV  dr2=1.66e-4  M=0.000 μB ∫|m|=0.163 μB
SCF iter  18: F=-95611.499970 eV  dr2=7.04e-10  M=0.000 μB ∫|m|=0.000 μB
SCF converged after 18 iterations
Magnetization: 0.0000 μB (253.0000 up, 253.0000 down)
Absolute magnetization: 0.0001 μB (∫|ρ↑−ρ↓|, with the PAW one-centre terms)
E sigma→0 (E₀):  -95611.499970 eV

Our DFT code, spin-polarised r²SCAN, polymorph F2 (state F2-1), seeded moments: opposed 1 (some lines and columns)
Crystal: 60 atoms, lattice volume = 904.024 Å³
Starting moments: Σ|m| = 60 μB on 60 of 60 sites
SCF iter   1: F=-95512.471430 eV  dr2=1.64e2  M=0.000 μB ∫|m|=9.494 μB
SCF iter   2: F=-95594.996350 eV  dr2=3.70e1  M=0.000 μB ∫|m|=6.664 μB
SCF iter  10: F=-95611.498879 eV  dr2=1.65e-4  M=0.000 μB ∫|m|=0.193 μB
SCF iter  19: F=-95611.499970 eV  dr2=1.55e-10  M=0.000 μB ∫|m|=0.000 μB
SCF converged after 19 iterations
Magnetization: 0.0000 μB (253.0000 up, 253.0000 down)
Absolute magnetization: 0.0001 μB (∫|ρ↑−ρ↓|, with the PAW one-centre terms)
E sigma→0 (E₀):  -95611.499970 eV

Our DFT code, spin-polarised r²SCAN, polymorph F2 (state F2-1), seeded moments: opposed 2 (some lines and columns)
Crystal: 60 atoms, lattice volume = 904.024 Å³
Starting moments: Σ|m| = 60 μB on 60 of 60 sites
SCF iter   1: F=-95512.634850 eV  dr2=1.64e2  M=0.000 μB ∫|m|=9.332 μB
SCF iter   2: F=-95595.078098 eV  dr2=3.70e1  M=0.000 μB ∫|m|=6.547 μB
SCF iter  10: F=-95611.498872 eV  dr2=1.62e-4  M=0.000 μB ∫|m|=0.195 μB
SCF iter  19: F=-95611.499970 eV  dr2=1.71e-10  M=0.000 μB ∫|m|=0.000 μB
SCF converged after 19 iterations
Magnetization: 0.0000 μB (253.0000 up, 253.0000 down)
Absolute magnetization: 0.0000 μB (∫|ρ↑−ρ↓|, with the PAW one-centre terms)
E sigma→0 (E₀):  -95611.499970 eV

Our DFT code, spin-polarised r²SCAN, polymorph F3 (state F3-1), seeded moments: parallel (some lines and columns)
Crystal: 60 atoms, lattice volume = 912.579 Å³
Starting moments: Σ|m| = 60 μB on 60 of 60 sites
SCF iter   1: F=-95526.283365 eV  dr2=1.48e2  M=0.000 μB ∫|m|=8.789 μB
SCF iter   2: F=-95596.334618 eV  dr2=3.53e1  M=0.000 μB ∫|m|=6.067 μB
SCF iter  10: F=-95611.473475 eV  dr2=1.47e-4  M=0.000 μB ∫|m|=0.156 μB
SCF iter  18: F=-95611.474201 eV  dr2=5.10e-10  M=0.000 μB ∫|m|=0.000 μB
SCF converged after 18 iterations
Magnetization: 0.0000 μB (253.0000 up, 253.0000 down)
Absolute magnetization: 0.0000 μB (∫|ρ↑−ρ↓|, with the PAW one-centre terms)
E sigma→0 (E₀):  -95611.474201 eV

Our DFT code, spin-polarised r²SCAN, polymorph F3 (state F3-1), seeded moments: opposed 1 (some lines and columns)
Crystal: 60 atoms, lattice volume = 912.579 Å³
Starting moments: Σ|m| = 60 μB on 60 of 60 sites
SCF iter   1: F=-95523.005984 eV  dr2=1.50e2  M=0.000 μB ∫|m|=9.569 μB
SCF iter   2: F=-95595.931167 eV  dr2=3.51e1  M=0.000 μB ∫|m|=6.759 μB
SCF iter  10: F=-95611.473294 eV  dr2=1.70e-4  M=0.000 μB ∫|m|=0.172 μB
SCF iter  18: F=-95611.474201 eV  dr2=8.18e-10  M=0.000 μB ∫|m|=0.000 μB
SCF converged after 18 iterations
Magnetization: 0.0000 μB (253.0000 up, 253.0000 down)
Absolute magnetization: 0.0001 μB (∫|ρ↑−ρ↓|, with the PAW one-centre terms)
E sigma→0 (E₀):  -95611.474201 eV

Our DFT code, spin-polarised r²SCAN, polymorph F3 (state F3-1), seeded moments: opposed 2 (some lines and columns)
Crystal: 60 atoms, lattice volume = 912.579 Å³
Starting moments: Σ|m| = 60 μB on 60 of 60 sites
SCF iter   1: F=-95523.366202 eV  dr2=1.50e2  M=0.000 μB ∫|m|=9.043 μB
SCF iter   2: F=-95596.060658 eV  dr2=3.51e1  M=0.000 μB ∫|m|=6.426 μB
SCF iter  10: F=-95611.473312 eV  dr2=1.63e-4  M=0.000 μB ∫|m|=0.170 μB
SCF iter  18: F=-95611.474201 eV  dr2=6.85e-10  M=0.000 μB ∫|m|=0.000 μB
SCF converged after 18 iterations
Magnetization: 0.0000 μB (253.0000 up, 253.0000 down)
Absolute magnetization: 0.0001 μB (∫|ρ↑−ρ↓|, with the PAW one-centre terms)
E sigma→0 (E₀):  -95611.474201 eV

Our DFT code, spin-polarised r²SCAN, polymorph S73, seeded moments: parallel (some lines and columns)
Crystal: 60 atoms, lattice volume = 879.357 Å³
Starting moments: Σ|m| = 60 μB on 60 of 60 sites
SCF iter   1: F=-95525.010454 eV  dr2=1.49e2  M=0.000 μB ∫|m|=8.817 μB
SCF iter   2: F=-95595.805459 eV  dr2=3.60e1  M=0.000 μB ∫|m|=6.078 μB
SCF iter  10: F=-95611.360021 eV  dr2=1.13e-4  M=0.000 μB ∫|m|=0.159 μB
SCF iter  18: F=-95611.360764 eV  dr2=2.05e-10  M=0.000 μB ∫|m|=0.000 μB
SCF converged after 18 iterations
Magnetization: 0.0000 μB (253.0000 up, 253.0000 down)
Absolute magnetization: 0.0000 μB (∫|ρ↑−ρ↓|, with the PAW one-centre terms)
E sigma→0 (E₀):  -95611.360764 eV

Our DFT code, spin-polarised r²SCAN, polymorph S73, seeded moments: opposed 1 (some lines and columns)
Crystal: 60 atoms, lattice volume = 879.357 Å³
Starting moments: Σ|m| = 60 μB on 60 of 60 sites
SCF iter   1: F=-95521.675233 eV  dr2=1.52e2  M=0.000 μB ∫|m|=9.417 μB
SCF iter   2: F=-95595.414702 eV  dr2=3.57e1  M=0.000 μB ∫|m|=6.672 μB
SCF iter  10: F=-95611.359836 eV  dr2=1.35e-4  M=0.000 μB ∫|m|=0.177 μB
SCF iter  19: F=-95611.360764 eV  dr2=4.63e-11  M=0.000 μB ∫|m|=0.000 μB
SCF converged after 19 iterations
Magnetization: 0.0000 μB (253.0000 up, 253.0000 down)
Absolute magnetization: 0.0000 μB (∫|ρ↑−ρ↓|, with the PAW one-centre terms)
E sigma→0 (E₀):  -95611.360764 eV

Our DFT code, spin-polarised r²SCAN, polymorph S73, seeded moments: opposed 2 (some lines and columns)
Crystal: 60 atoms, lattice volume = 879.357 Å³
Starting moments: Σ|m| = 60 μB on 60 of 60 sites
SCF iter   1: F=-95522.046794 eV  dr2=1.51e2  M=0.000 μB ∫|m|=9.350 μB
SCF iter   2: F=-95595.473359 eV  dr2=3.57e1  M=0.000 μB ∫|m|=6.610 μB
SCF iter  10: F=-95611.359844 eV  dr2=1.32e-4  M=0.000 μB ∫|m|=0.177 μB
SCF iter  18: F=-95611.360764 eV  dr2=3.35e-10  M=0.000 μB ∫|m|=0.000 μB
SCF converged after 18 iterations
Magnetization: 0.0000 μB (253.0000 up, 253.0000 down)
Absolute magnetization: 0.0001 μB (∫|ρ↑−ρ↓|, with the PAW one-centre terms)
E sigma→0 (E₀):  -95611.360764 eV

Our DFT code, spin-polarised r²SCAN, polymorph S103, seeded moments: parallel (some lines and columns)
Crystal: 60 atoms, lattice volume = 859.721 Å³
Starting moments: Σ|m| = 60 μB on 60 of 60 sites
SCF iter   1: F=-95526.320154 eV  dr2=1.47e2  M=0.000 μB ∫|m|=8.772 μB
SCF iter   2: F=-95596.074546 eV  dr2=3.52e1  M=0.000 μB ∫|m|=6.071 μB
SCF iter  10: F=-95611.328501 eV  dr2=1.10e-4  M=0.000 μB ∫|m|=0.159 μB
SCF iter  18: F=-95611.329227 eV  dr2=1.76e-10  M=0.000 μB ∫|m|=0.000 μB
SCF converged after 18 iterations
Magnetization: 0.0000 μB (253.0000 up, 253.0000 down)
Absolute magnetization: 0.0000 μB (∫|ρ↑−ρ↓|, with the PAW one-centre terms)
E sigma→0 (E₀):  -95611.329227 eV

Our DFT code, spin-polarised r²SCAN, polymorph S103, seeded moments: opposed 1 (some lines and columns)
Crystal: 60 atoms, lattice volume = 859.721 Å³
Starting moments: Σ|m| = 60 μB on 60 of 60 sites
SCF iter   1: F=-95522.830787 eV  dr2=1.49e2  M=0.000 μB ∫|m|=9.639 μB
SCF iter   2: F=-95595.671353 eV  dr2=3.49e1  M=0.000 μB ∫|m|=6.795 μB
SCF iter  10: F=-95611.328367 eV  dr2=1.40e-4  M=0.000 μB ∫|m|=0.168 μB
SCF iter  18: F=-95611.329227 eV  dr2=3.04e-10  M=0.000 μB ∫|m|=0.000 μB
SCF converged after 18 iterations
Magnetization: 0.0000 μB (253.0000 up, 253.0000 down)
Absolute magnetization: 0.0001 μB (∫|ρ↑−ρ↓|, with the PAW one-centre terms)
E sigma→0 (E₀):  -95611.329227 eV

Our DFT code, spin-polarised r²SCAN, polymorph S103, seeded moments: opposed 2 (some lines and columns)
Crystal: 60 atoms, lattice volume = 859.721 Å³
Starting moments: Σ|m| = 60 μB on 60 of 60 sites
SCF iter   1: F=-95523.242557 eV  dr2=1.49e2  M=0.000 μB ∫|m|=9.275 μB
SCF iter   2: F=-95595.749733 eV  dr2=3.49e1  M=0.000 μB ∫|m|=6.591 μB
SCF iter  10: F=-95611.328339 eV  dr2=1.40e-4  M=0.000 μB ∫|m|=0.173 μB
SCF iter  19: F=-95611.329227 eV  dr2=5.63e-11  M=0.000 μB ∫|m|=0.000 μB
SCF converged after 19 iterations
Magnetization: 0.0000 μB (253.0000 up, 253.0000 down)
Absolute magnetization: 0.0001 μB (∫|ρ↑−ρ↓|, with the PAW one-centre terms)
E sigma→0 (E₀):  -95611.329227 eV

Our DFT code, spin-polarised r²SCAN, polymorph S37, seeded moments: parallel (some lines and columns)
Crystal: 60 atoms, lattice volume = 923.017 Å³
Starting moments: Σ|m| = 60 μB on 60 of 60 sites
SCF iter   1: F=-95523.137215 eV  dr2=1.52e2  M=0.000 μB ∫|m|=8.865 μB
SCF iter   2: F=-95595.519700 eV  dr2=3.68e1  M=0.000 μB ∫|m|=6.097 μB
SCF iter  10: F=-95611.481422 eV  dr2=1.34e-4  M=0.000 μB ∫|m|=0.157 μB
SCF iter  18: F=-95611.482147 eV  dr2=4.93e-10  M=0.000 μB ∫|m|=0.000 μB
SCF converged after 18 iterations
Magnetization: 0.0000 μB (253.0000 up, 253.0000 down)
Absolute magnetization: 0.0000 μB (∫|ρ↑−ρ↓|, with the PAW one-centre terms)
E sigma→0 (E₀):  -95611.482147 eV

Our DFT code, spin-polarised r²SCAN, polymorph S37, seeded moments: opposed 1 (some lines and columns)
Crystal: 60 atoms, lattice volume = 923.017 Å³
Starting moments: Σ|m| = 60 μB on 60 of 60 sites
SCF iter   1: F=-95519.721384 eV  dr2=1.55e2  M=0.000 μB ∫|m|=9.623 μB
SCF iter   2: F=-95595.202292 eV  dr2=3.65e1  M=0.000 μB ∫|m|=6.736 μB
SCF iter  10: F=-95611.481120 eV  dr2=1.61e-4  M=0.000 μB ∫|m|=0.184 μB
SCF iter  18: F=-95611.482147 eV  dr2=5.65e-10  M=0.000 μB ∫|m|=0.000 μB
SCF converged after 18 iterations
Magnetization: 0.0000 μB (253.0000 up, 253.0000 down)
Absolute magnetization: 0.0001 μB (∫|ρ↑−ρ↓|, with the PAW one-centre terms)
E sigma→0 (E₀):  -95611.482147 eV

Our DFT code, spin-polarised r²SCAN, polymorph S37, seeded moments: opposed 2 (some lines and columns)
Crystal: 60 atoms, lattice volume = 923.017 Å³
Starting moments: Σ|m| = 60 μB on 60 of 60 sites
SCF iter   1: F=-95519.918110 eV  dr2=1.55e2  M=0.000 μB ∫|m|=9.352 μB
SCF iter   2: F=-95595.211533 eV  dr2=3.65e1  M=0.000 μB ∫|m|=6.582 μB
SCF iter  10: F=-95611.481079 eV  dr2=1.42e-4  M=0.000 μB ∫|m|=0.192 μB
SCF iter  19: F=-95611.482147 eV  dr2=7.29e-11  M=0.000 μB ∫|m|=0.000 μB
SCF converged after 19 iterations
Magnetization: 0.0000 μB (253.0000 up, 253.0000 down)
Absolute magnetization: 0.0000 μB (∫|ρ↑−ρ↓|, with the PAW one-centre terms)
E sigma→0 (E₀):  -95611.482147 eV

Our DFT code, spin-polarised r²SCAN, polymorph S60 (state S114), seeded moments: parallel (some lines and columns)
Crystal: 60 atoms, lattice volume = 938.827 Å³
Starting moments: Σ|m| = 60 μB on 60 of 60 sites
SCF iter   1: F=-95526.221493 eV  dr2=1.48e2  M=0.000 μB ∫|m|=8.851 μB
SCF iter   2: F=-95595.729711 eV  dr2=3.65e1  M=0.000 μB ∫|m|=6.103 μB
SCF iter  10: F=-95611.339605 eV  dr2=1.50e-4  M=0.000 μB ∫|m|=0.165 μB
SCF iter  18: F=-95611.340399 eV  dr2=9.20e-10  M=0.000 μB ∫|m|=0.000 μB
SCF converged after 18 iterations
Magnetization: 0.0000 μB (253.0000 up, 253.0000 down)
Absolute magnetization: 0.0001 μB (∫|ρ↑−ρ↓|, with the PAW one-centre terms)
E sigma→0 (E₀):  -95611.340399 eV

Our DFT code, spin-polarised r²SCAN, polymorph S60 (state S114), seeded moments: opposed 1 (some lines and columns)
Crystal: 60 atoms, lattice volume = 938.827 Å³
Starting moments: Σ|m| = 60 μB on 60 of 60 sites
SCF iter   1: F=-95522.807862 eV  dr2=1.50e2  M=0.000 μB ∫|m|=9.561 μB
SCF iter   2: F=-95595.672929 eV  dr2=3.57e1  M=0.000 μB ∫|m|=6.749 μB
SCF iter  10: F=-95611.339335 eV  dr2=1.57e-4  M=0.000 μB ∫|m|=0.192 μB
SCF iter  19: F=-95611.340399 eV  dr2=1.55e-10  M=0.000 μB ∫|m|=0.000 μB
SCF converged after 19 iterations
Magnetization: 0.0000 μB (253.0000 up, 253.0000 down)
Absolute magnetization: 0.0001 μB (∫|ρ↑−ρ↓|, with the PAW one-centre terms)
E sigma→0 (E₀):  -95611.340399 eV

Our DFT code, spin-polarised r²SCAN, polymorph S60 (state S114), seeded moments: opposed 2 (some lines and columns)
Crystal: 60 atoms, lattice volume = 938.827 Å³
Starting moments: Σ|m| = 60 μB on 60 of 60 sites
SCF iter   1: F=-95523.098081 eV  dr2=1.50e2  M=0.000 μB ∫|m|=9.399 μB
SCF iter   2: F=-95595.732558 eV  dr2=3.57e1  M=0.000 μB ∫|m|=6.622 μB
SCF iter  10: F=-95611.339325 eV  dr2=1.50e-4  M=0.000 μB ∫|m|=0.194 μB
SCF iter  19: F=-95611.340399 eV  dr2=1.62e-10  M=0.000 μB ∫|m|=0.000 μB
SCF converged after 19 iterations
Magnetization: 0.0000 μB (253.0000 up, 253.0000 down)
Absolute magnetization: 0.0000 μB (∫|ρ↑−ρ↓|, with the PAW one-centre terms)
E sigma→0 (E₀):  -95611.340399 eV
